# A search under pressure: Na4SrTe2F2

DFT here is VASP in r²SCAN+rVV10.

S218 at 20 GPa, as DFT relaxed it:
I4/mmm; a 9.839, b 9.839, c 6.014, α 90.0, β 90.0, γ 90.0
Na 8j 0.814 0.500 0.000
Na 8f 0.750 0.250 0.250
Sr 4e 0.000 0.000 0.250
Te 8i 0.000 0.283 0.000
F 8h 0.863 0.137 0.500
Na has 6 Te/F at 2.18–3.02 Å; Sr has 8 Te/F at 2.43–3.16 Å.

VASP's OSZICAR for S218 at 20 GPa, and the stress from its OUTCAR, to which the script adds a correction for the finite basis (the Pulay stress):
       N       E                     dE             d eps       ncg     rms          rms(c)
DAV:   1    -0.211152298085E+03   -0.21115E+03   -0.35831E+00  5200   0.108E+01    0.233E+01
DAV:   2    -0.211130918720E+03    0.21379E-01   -0.30126E-01  5752   0.469E+00    0.147E+01
DAV:   3    -0.211130317434E+03    0.60129E-03   -0.13261E-01  6616   0.291E+00    0.303E+00
DAV:   4    -0.211124875483E+03    0.54420E-02   -0.39979E-02  6368   0.150E+00    0.237E+00
DAV:   5    -0.211124282516E+03    0.59297E-03   -0.26972E-03  7008   0.329E-01    0.233E-01
DAV:   6    -0.211124349594E+03   -0.67078E-04   -0.39572E-04  7056   0.172E-01    0.206E-01
DAV:   7    -0.211124326207E+03    0.23387E-04   -0.37041E-05  5256   0.391E-02    0.366E-02
DAV:   8    -0.211124382647E+03   -0.56440E-04   -0.60184E-05  5560   0.537E-02    0.754E-02
DAV:   9    -0.211124373398E+03    0.92484E-05   -0.56311E-06  3144   0.235E-02    0.608E-03
DAV:  10    -0.211124379727E+03   -0.63284E-05   -0.61135E-06  3336   0.113E-02    0.505E-03
DAV:  11    -0.211124383233E+03   -0.35062E-05   -0.48464E-07  2912   0.633E-03
   1 F= -.21112438E+03 E0= -.21112438E+03  d E =-.216355E-18
  in kB     199.08469   199.08469   198.26318     0.00000    -0.00000    -0.00000
  external pressure =      198.81 kB  Pullay stress =        0.00 kB

P1 at 20 GPa, as DFT relaxed it:
I-4m2; a 4.239, b 4.239, c 32.449, α 90.0, β 90.0, γ 90.0
Na 4e 0.500 0.500 0.377
Na 4e 0.000 0.000 0.377
Na 4f 0.000 0.500 0.184
Na 4e 0.000 0.000 0.250
Sr 4f 0.000 0.500 0.463
Te 4f 0.500 0.000 0.314
Te 4f 0.500 0.000 0.437
F 4f 0.000 0.500 0.382
F 2a 0.500 0.500 0.500
F 2c 0.000 0.500 0.250
Na has 6 Te/F at 2.12–3.00 Å; Sr has 8 Te/F at 2.43–3.24 Å.

VASP's OSZICAR for P1 at 20 GPa, and the stress from its OUTCAR, to which the script adds a correction for the finite basis (the Pulay stress):
       N       E                     dE             d eps       ncg     rms          rms(c)
DAV:   1    -0.211044149730E+03   -0.21104E+03   -0.28607E+00  4560   0.166E+01    0.187E+01
DAV:   2    -0.211065034112E+03   -0.20884E-01   -0.11771E+00  4432   0.744E+00    0.133E+01
DAV:   3    -0.211031526734E+03    0.33507E-01   -0.22097E-01  5312   0.448E+00    0.424E+00
DAV:   4    -0.211024598376E+03    0.69284E-02   -0.84588E-02  4712   0.252E+00    0.167E+00
DAV:   5    -0.211022818897E+03    0.17795E-02   -0.11638E-02  5656   0.725E-01    0.824E-01
DAV:   6    -0.211022177626E+03    0.64127E-03   -0.28086E-03  5664   0.304E-01    0.709E-01
DAV:   7    -0.211021708902E+03    0.46872E-03   -0.71299E-04  6528   0.271E-01    0.226E-01
DAV:   8    -0.211021854122E+03   -0.14522E-03   -0.67429E-04  4672   0.162E-01    0.858E-02
DAV:   9    -0.211021857440E+03   -0.33180E-05   -0.42082E-05  5000   0.328E-02
   1 F= -.21102186E+03 E0= -.21102186E+03  d E =-.295762E-18
  in kB     198.04643   198.04643   199.04564     0.00000     0.00000     0.00000
  external pressure =      198.38 kB  Pullay stress =        0.00 kB

S1 at 20 GPa, as DFT relaxed it:
Cmcm; a 4.224, b 23.668, c 5.965, α 90.0, β 90.0, γ 90.0
Na 8f 0.500 0.624 0.999
Na 4c 0.500 0.941 0.250
Na 4a 0.000 0.000 0.000
Sr 4c 0.000 0.720 0.250
Te 4c 0.500 0.935 0.750
Te 4c 0.500 0.818 0.250
F 4c 0.500 0.684 0.250
F 4c 0.000 0.938 0.250
Na has 6 Te/F at 2.06–3.01 Å; Sr has 6 Te/F at 2.27–3.14 Å.

VASP's OSZICAR for S1 at 20 GPa, and the stress from its OUTCAR, to which the script adds a correction for the finite basis (the Pulay stress):
       N       E                     dE             d eps       ncg     rms          rms(c)
DAV:   1    -0.211604303341E+03   -0.21160E+03   -0.32940E+00  4224   0.130E+01    0.224E+01
DAV:   2    -0.211611263552E+03   -0.69602E-02   -0.58114E-01  4448   0.602E+00    0.144E+01
DAV:   3    -0.211597427892E+03    0.13836E-01   -0.14337E-01  5640   0.381E+00    0.278E+00
DAV:   4    -0.211593504270E+03    0.39236E-02   -0.45160E-02  5104   0.174E+00    0.150E+00
DAV:   5    -0.211592577350E+03    0.92692E-03   -0.44477E-03  5640   0.467E-01    0.273E-01
DAV:   6    -0.211592572918E+03    0.44321E-05   -0.13355E-03  5112   0.223E-01    0.410E-01
DAV:   7    -0.211592494874E+03    0.78044E-04   -0.19710E-04  5456   0.109E-01    0.940E-02
DAV:   8    -0.211592509687E+03   -0.14813E-04   -0.12114E-04  5472   0.936E-02    0.769E-02
DAV:   9    -0.211592511803E+03   -0.21166E-05   -0.24008E-05  4176   0.370E-02
   1 F= -.21159251E+03 E0= -.21159251E+03  d E =-.316633E-25
  in kB     197.32957   199.22962   199.60777     0.00000     0.00000     0.00000
  external pressure =      198.72 kB  Pullay stress =        0.00 kB

SrTe at 20 GPa, as DFT relaxed it:
Fm-3m; a 6.049, b 6.049, c 6.049, α 90.0, β 90.0, γ 90.0
Sr 4a 0.000 0.000 0.000
Te 4b 0.500 0.000 0.000
Sr has 6 Te at 3.02 Å.

VASP's OSZICAR for SrTe at 20 GPa, and the stress from its OUTCAR, to which the script adds a correction for the finite basis (the Pulay stress):
       N       E                     dE             d eps       ncg     rms          rms(c)
DAV:   1    -0.479786780480E+02   -0.47979E+02   -0.87982E-01  1328   0.306E+00    0.127E+01
DAV:   2    -0.479629063108E+02    0.15772E-01   -0.30416E-02  1584   0.681E-01    0.741E+00
DAV:   3    -0.479603268406E+02    0.25795E-02   -0.32985E-02  1648   0.604E-01    0.108E+00
DAV:   4    -0.479595858749E+02    0.74097E-03   -0.21823E-03  1520   0.187E-01    0.557E-01
DAV:   5    -0.479595271290E+02    0.58746E-04   -0.22119E-04  1680   0.662E-02    0.965E-01
DAV:   6    -0.479595055959E+02    0.21533E-04   -0.13206E-04  1760   0.402E-02    0.266E-02
DAV:   7    -0.479595062323E+02   -0.63648E-06   -0.53263E-06  1568   0.832E-03    0.249E-02
DAV:   8    -0.479595059051E+02    0.32726E-06   -0.28576E-07  1744   0.251E-03
   1 F= -.47959506E+02 E0= -.47959506E+02  d E =-.368809E-39
  in kB     198.68072   198.68072   198.68072    -0.00000    -0.00000     0.00000
  external pressure =      198.68 kB  Pullay stress =        0.00 kB

SrF2 at 20 GPa, as DFT relaxed it:
Pnma; a 5.675, b 3.597, c 7.134, α 90.0, β 90.0, γ 90.0
Sr 4c 0.244 0.250 0.381
F 4c 0.153 0.250 0.066
F 4c 0.538 0.250 0.815
Sr has 9 F at 2.30–2.59 Å.

VASP's OSZICAR for SrF2 at 20 GPa, and the stress from its OUTCAR, to which the script adds a correction for the finite basis (the Pulay stress):
       N       E                     dE             d eps       ncg     rms          rms(c)
DAV:   1    -0.150415937046E+03   -0.15042E+03   -0.28327E+00  4128   0.126E+01    0.309E+01
DAV:   2    -0.150370876162E+03    0.45061E-01   -0.15960E-01  5152   0.397E+00    0.175E+01
DAV:   3    -0.150367753474E+03    0.31227E-02   -0.58928E-02  4744   0.148E+00    0.994E-01
DAV:   4    -0.150366021868E+03    0.17316E-02   -0.11748E-02  4976   0.110E+00    0.121E+00
DAV:   5    -0.150366111421E+03   -0.89553E-04   -0.63951E-04  5080   0.192E-01    0.863E-01
DAV:   6    -0.150366048831E+03    0.62590E-04   -0.24620E-04  4592   0.108E-01    0.832E-02
DAV:   7    -0.150366047377E+03    0.14543E-05   -0.17075E-05  3520   0.435E-02
   1 F= -.15036605E+03 E0= -.15036605E+03  d E =-.200619E-27
  in kB     196.68305   197.09979   196.84957    -0.00000     0.00000     0.00000
  external pressure =      196.88 kB  Pullay stress =        0.00 kB

Na3TeF at 20 GPa, as DFT relaxed it:
Pm-3m; a 4.205, b 4.205, c 4.205, α 90.0, β 90.0, γ 90.0
Na 3d 0.000 0.500 0.000
Te 1b 0.500 0.500 0.500
F 1a 0.000 0.000 0.000
Na has 6 Te/F at 2.10–2.97 Å.

VASP's OSZICAR for Na3TeF at 20 GPa, and the stress from its OUTCAR, to which the script adds a correction for the finite basis (the Pulay stress):
       N       E                     dE             d eps       ncg     rms          rms(c)
DAV:   1    -0.461317698859E+02   -0.46132E+02   -0.66281E-01  1336   0.634E+00    0.181E+00
DAV:   2    -0.461275770676E+02    0.41928E-02   -0.61725E-02  1664   0.290E+00    0.176E+00
DAV:   3    -0.461266109264E+02    0.96614E-03   -0.55772E-03  1912   0.897E-01    0.787E-01
DAV:   4    -0.461262824118E+02    0.32851E-03   -0.67410E-04  2144   0.388E-01    0.255E-01
DAV:   5    -0.461260123633E+02    0.27005E-03   -0.12785E-04  2024   0.143E-01    0.245E-02
DAV:   6    -0.461259438197E+02    0.68544E-04   -0.39224E-05  2264   0.929E-02    0.144E-02
DAV:   7    -0.461259312101E+02    0.12610E-04   -0.90467E-06  1896   0.392E-02    0.917E-03
DAV:   8    -0.461259227856E+02    0.84245E-05   -0.66470E-07  1296   0.530E-03    0.406E-03
DAV:   9    -0.461259225964E+02    0.18918E-06   -0.25293E-08  1008   0.170E-03
   1 F= -.46125923E+02 E0= -.46125923E+02  d E =-.356634E-37
  in kB     197.65266   197.65266   197.65266    -0.00000     0.00000    -0.00000
  external pressure =      197.65 kB  Pullay stress =        0.00 kB
